# Phonons of S3 in DFT: K3CrB2O6

Calculated with VASP (r²SCAN+rVV10) and phonopy.

## The displacements

| Run | Atom | Displacement (Å) | Energy above the undisplaced cell (meV) | Restoring force over displacement (eV/Å²) | Electronic steps |
| --- | --- | --- | --- | --- | --- |
| 1 | B 1 | 0.0000 0.0164 −0.0115 | 12.37 | 53.878 | 20 |
| 2 | B 1 | −0.0000 −0.0164 −0.0115 | 8.01 | 30.452 | 20 |
| 3 | B 1 | −0.0165 0.0000 0.0113 | 7.11 | 26.211 | 22 |
| 4 | O 13 | 0.0000 0.0164 −0.0115 | 5.14 | 15.992 | 22 |
| 5 | O 13 | −0.0000 −0.0164 −0.0115 | 5.41 | 18.105 | 20 |
| 6 | O 13 | −0.0165 0.0000 0.0113 | 4.73 | 14.587 | 22 |
| 7 | O 16 | 0.0000 0.0164 −0.0115 | 3.36 | 8.304 | 22 |
| 8 | O 16 | −0.0000 −0.0164 −0.0115 | 6.17 | 22.595 | 20 |
| 9 | O 16 | −0.0165 0.0000 0.0113 | 3.71 | 10.163 | 22 |
| 10 | O 19 | 0.0000 0.0164 −0.0115 | 10.04 | 39.205 | 20 |
| 11 | O 19 | −0.0000 −0.0164 −0.0115 | 5.00 | 16.291 | 20 |
| 12 | O 19 | −0.0165 0.0000 0.0113 | 3.95 | 10.691 | 20 |
| 13 | K 49 | 0.0000 0.0164 −0.0115 | 2.24 | 2.341 | 20 |
| 14 | K 49 | −0.0165 0.0000 0.0113 | 2.43 | 3.025 | 20 |
| 15 | K 52 | 0.0000 0.0164 −0.0115 | 2.65 | 3.942 | 20 |
| 16 | K 52 | −0.0000 −0.0164 −0.0115 | 2.65 | 4.705 | 20 |
| 17 | K 52 | −0.0165 0.0000 0.0113 | 2.57 | 3.575 | 22 |
| 18 | Cr 67 | 0.0000 0.0164 −0.0115 | 6.78 | 25.831 | 20 |
| 19 | Cr 67 | −0.0165 0.0000 0.0113 | 5.88 | 19.661 | 20 |
| 20 | B 1 | −0.0000 −0.0164 0.0115 | 12.24 | 51.229 | 22 |
| 21 | B 1 | 0.0000 0.0164 0.0115 | 7.75 | 30.364 | 22 |
| 22 | B 1 | 0.0165 0.0000 −0.0113 | 6.85 | 25.600 | 20 |
| 23 | O 13 | −0.0000 −0.0164 0.0115 | 4.96 | 16.473 | 20 |
| 24 | O 13 | 0.0000 0.0164 0.0115 | 5.56 | 18.766 | 20 |
| 25 | O 13 | 0.0165 0.0000 −0.0113 | 4.76 | 14.824 | 20 |
| 26 | O 16 | −0.0000 −0.0164 0.0115 | 3.55 | 8.237 | 20 |
| 27 | O 16 | 0.0000 0.0164 0.0115 | 6.29 | 21.672 | 22 |
| 28 | O 16 | 0.0165 0.0000 −0.0113 | 3.96 | 10.205 | 20 |
| 29 | O 19 | −0.0000 −0.0164 0.0115 | 9.94 | 42.753 | 20 |
| 30 | O 19 | 0.0000 0.0164 0.0115 | 5.07 | 16.078 | 20 |
| 31 | O 19 | 0.0165 0.0000 −0.0113 | 4.07 | 11.392 | 22 |
| 32 | K 49 | −0.0000 −0.0164 0.0115 | 2.29 | 2.365 | 20 |
| 33 | K 49 | 0.0165 0.0000 −0.0113 | 2.37 | 2.995 | 20 |
| 34 | K 52 | −0.0000 −0.0164 0.0115 | 2.51 | 3.877 | 20 |
| 35 | K 52 | 0.0000 0.0164 0.0115 | 2.81 | 4.631 | 20 |
| 36 | K 52 | 0.0165 0.0000 −0.0113 | 2.46 | 3.566 | 22 |
| 37 | Cr 67 | −0.0000 −0.0164 0.0115 | 7.02 | 25.179 | 20 |
| 38 | Cr 67 | 0.0165 0.0000 −0.0113 | 5.53 | 19.465 | 22 |

## The run that the report quotes

```
DAV:  14    -0.713173910483E+03   -0.45988E-02   -0.14876E-02  2424   0.516E-01    0.870E-01
DAV:  15    -0.713183865960E+03   -0.99555E-02   -0.20053E-02  2240   0.574E-01    0.127E-01
DAV:  16    -0.713183904021E+03   -0.38060E-04   -0.21114E-03  2472   0.266E-01    0.965E-02
DAV:  17    -0.713184005717E+03   -0.10170E-03   -0.40592E-04  2552   0.932E-02    0.679E-02
DAV:  18    -0.713184035595E+03   -0.29878E-04   -0.13669E-04  2312   0.530E-02    0.247E-02
DAV:  19    -0.713184071070E+03   -0.35475E-04   -0.60772E-05  2192   0.332E-02    0.169E-02
DAV:  20    -0.713184070327E+03    0.74368E-06   -0.47896E-06  1184   0.181E-02
   1 F= -.71318407E+03 E0= -.71318407E+03  d E =-.168253E-61  mag=    18.0000
```

```
  FREE ENERGIE OF THE ION-ELECTRON SYSTEM (eV)
  ---------------------------------------------------
  free  energy   TOTEN  =      -713.18407033 eV

  energy  without entropy=     -713.18407033  energy(sigma->0) =     -713.18407033
 POSITION                                       TOTAL-FORCE (eV/Angst)
 -----------------------------------------------------------------------------------
     -7.07062     -2.27163      2.41342         0.005869     -0.947078      0.516792
     -4.07618     -2.28798     -3.72230         0.005569      0.007194     -0.000369
     -1.08173     -2.28798     -9.86954         0.004920      0.006980     -0.000485
     -8.56785      6.65395     -0.64869         0.011422     -0.025122     -0.006198
     -5.57340     -2.07798     -0.64869         0.012735     -0.023727     -0.007785
     -2.57896     -2.07798     -6.79592         0.002890     -0.010076     -0.002070
     -6.40438      2.07798     -0.64869        -0.007059      0.032749     -0.008881
     -3.40994      2.07798     -6.79592        -0.006082      0.007310      0.001699
     -0.41549     -6.65395     -6.79592        -0.007468      0.009285      0.002491
     -7.90161      2.28798     -3.72230        -0.002061      0.006238      0.003408
     -4.90716     -6.44394     -3.72230        -0.002937      0.007481      0.005254
     -1.91271      2.28798     -3.72230        -0.008204     -0.004823      0.002923
     -0.66929     -1.23915     -0.88156        -0.002504      0.000736      0.002099
     -6.65818     -1.23915     -0.88156        -0.002132      0.001423      0.020114
     -3.66374     -1.23915     -7.02879         0.004929     -0.001146      0.005819
     -1.64581     -1.49197     -5.94839        -0.010204      0.002366     -0.007733
     -7.63470     -1.49197     -5.94839        -0.013709      0.006118     -0.005481
     -4.64026     -1.49197      0.19884        -0.023800      0.005776     -0.003038
     -6.99125     -1.01347      1.95881         0.032160      0.506020     -0.208629
     -3.99681     -1.01347     -4.18842         0.006063     -0.010047      0.012048
     -1.00236     -1.01347    -10.33566         0.006946     -0.008929      0.008640
     -8.48848      5.37943     -1.11481        -0.003715      0.015677      0.025111
     -5.49403     -3.35249     -1.11481         0.006887      0.019682      0.009312
     -2.49959     -3.35249     -7.26204         0.008103      0.011904      0.012017
     -6.13748      5.85793     -2.87477        -0.157965      0.169462     -0.197828
     -3.14303     -2.87399     -2.87477        -0.015202      0.000452     -0.008578
     -0.14859     -2.87399     -9.02201        -0.012121      0.001179     -0.008715
     -8.15541     -3.12682      2.19206         0.092682      0.159708     -0.040405
     -5.16096     -3.12682     -3.95517         0.001884      0.004655      0.007352
     -2.16651      5.60511     -3.95517         0.004160      0.005074      0.004673
     -3.82238     -5.60511     -3.95517        -0.006746     -0.011277      0.003562
     -0.82793      3.12682     -3.95517         0.001489     -0.007650      0.003820
     -6.81682      3.12682     -3.95517        -0.002885     -0.018865      0.000779
     -8.83475      2.87399     -2.87477         0.003968     -0.013805     -0.009974
     -5.84030     -5.85793     -2.87477         0.011967     -0.005835     -0.012795
     -2.84585      2.87399     -2.87477         0.015942     -0.003531     -0.009795
     -6.48376      3.35249     -1.11481        -0.000491     -0.035105      0.025839
     -3.48931      3.35249     -7.26204        -0.008975     -0.008585      0.005835
     -0.49486     -5.37943     -7.26204        -0.005123     -0.010639      0.009037
     -7.98098      1.01347     -4.18842        -0.009051     -0.001857      0.004514
     -4.98653      1.01347      1.95881        -0.016553     -0.006470      0.006347
     -1.99209      1.01347     -4.18842        -0.002300      0.009798      0.011747
     -1.34863     -7.23995     -5.94839         0.011843      0.000357     -0.011278
     -7.33752      1.49197      0.19884         0.014486     -0.014337      0.000534
     -4.34308      1.49197     -5.94839         0.013718     -0.000260     -0.010567
     -2.32516      1.23915     -7.02879        -0.001862      0.003517      0.004722
     -8.31405     -7.49278     -0.88156         0.000323      0.004742     -0.001841
     -5.31960      1.23915     -0.88156        -0.003986     -0.013537      0.017444
     -0.00000      0.00000     -7.56639        -0.004294      0.001733     -0.006966
     -5.98889      0.00000     -7.56639         0.003142     -0.003844      0.007068
     -2.99445      0.00000     -1.41915         0.003281      0.000535     -0.003445
     -0.95452     -1.31794     -3.47772        -0.007317     -0.012188      0.003590
     -6.94342     -1.31794     -3.47772         0.001061     -0.004561     -0.004879
     -3.94897      7.41398     -3.47772         0.009076     -0.013471      0.006798
     -5.44619      5.68391     -0.40411        -0.001307      0.004551     -0.011734
     -2.45175      5.68391     -6.55134         0.005223      0.003424     -0.000816
     -8.44064     -3.04802     -0.40411        -0.004499     -0.004482     -0.004160
     -1.49722     -4.36596     -4.49277         0.005489      0.000601     -0.000861
     -7.48612      4.36596      1.65446        -0.000735      0.003090     -0.004374
     -4.49167      4.36596     -4.49277        -0.007435      0.001568      0.004979
     -0.54270      3.04802     -6.55134        -0.002063     -0.001773     -0.004676
     -6.53159     -5.68391     -0.40411        -0.002984     -0.004063      0.004303
     -3.53715      3.04802     -0.40411        -0.001048     -0.001344     -0.002549
     -2.03993      1.31794     -9.62496         0.001043      0.006086     -0.000760
     -8.02882      1.31794      2.66951        -0.009063      0.017382      0.004020
     -5.03437      1.31794     -3.47772        -0.003573      0.008140     -0.003545
     -0.00000     -0.00000    -11.78253         0.002728     -0.001999     -0.018334
     -5.98889      0.00000      0.51194         0.035621      0.056151     -0.051821
     -2.99445      0.00000     -5.63529        -0.007320     -0.003382     -0.002394
     -7.48612      4.36596     -2.56168         0.030534      0.123627     -0.061043
     -4.49167     -4.36596     -2.56168         0.003842      0.001091     -0.022496
     -1.49722      4.36596     -2.56168         0.002778     -0.000058      0.002610
 -----------------------------------------------------------------------------------
    total drift:                                0.000354     -0.000608     -0.013410
```

## Frequencies at the wave vectors that the supercell holds, in THz

(−0.333, −0.333, −0.333): 1.15 1.79 2.09 2.32 2.58 2.64 2.89 3.04 3.14 3.25 3.60 3.65 4.04 4.21 4.28 4.33 4.49 4.66 5.02 5.16 5.29 5.34 5.57 5.69 6.05 6.28 6.39 6.66 7.07 7.59 7.68 7.87 8.42 8.45 8.85 9.23 9.35 9.94 10.00 10.23 10.44 11.17 11.41 11.66 12.61 12.76 12.97 13.31 16.80 16.83 16.87 16.91 19.66 19.92 20.44 20.69 22.17 22.24 22.63 22.77 27.45 27.54 27.59 27.65 34.66 34.86 35.57 35.85 38.84 38.84 39.70 40.97

Further known sources of error: the electrons' incomplete convergence; the form of the fit or interpolation; the phonons' missing dipole–dipole term.
